# Local structure and the atoms' vibrations: Zr5Po4F12, polymorph S14

The nominal charges in Zr5Po4F12 are Zr +4, Po -2 and F -1.

Local structure and the atoms' vibrations of polymorph S14: near contacts, from PET-MAD's harmonic phonons
| Pair | Contacts in the primitive cell | Mean length (Å) | Static variance (Å²) | Thermal σ² at 20 K (Å²) | At 300 K | Range of lengths (Å) | Range of σ² at 300 K |
| --- | --- | --- | --- | --- | --- | --- | --- |
| F–F | 73 | 2.631 | 0.0220 | 0.0061 | 0.0141 | 2.353 to 2.938 | 0.0059 to 0.0343 |
| Zr–F | 51 | 2.161 | 0.0161 | 0.0034 | 0.0094 | 1.990 to 2.576 | 0.0025 to 0.0775 |
| Po–F | 40 | 3.502 | 0.0746 | 0.0050 | 0.0188 | 3.094 to 4.040 | 0.0085 to 0.0500 |
| Zr–Po | 26 | 3.083 | 0.0086 | 0.0021 | 0.0093 | 2.923 to 3.273 | 0.0054 to 0.0173 |
| Po–Po | 1 | 3.349 | 0.0000 | 0.0093 | 0.1222 | 3.349 to 3.349 | 0.1222 to 0.1222 |

The atoms' vibrations in S14, where β is the reduced partition function ratio for a nominal isotope one unit heavier than the element's mean mass
| Element | Kinetic energy at 300 K (meV) | Mean force constant (N/m) | 1000 ln β per mass unit at 300 K | At 600 K |
| --- | --- | --- | --- | --- |
| F | 46.60 | 126 | 15.13 | 3.96 |
| Zr | 42.53 | 283 | 1.57 | 0.41 |
| Po | 39.37 | 98 | not calculated | not calculated |

Limits and warnings
The motion is harmonic, so the peaks are symmetric. These values have no error bar of their own.
For these phonons DFT's structure of S14 was relaxed afresh in PET-MAD, which changed it by 1.5% in volume and up to 0.73 Å in an atom's place. The phonons are those of the result, which can differ from the search's structure too.
With the force constants interpolated between the supercell's own wave vectors, S14 has imaginary modes down to 0.59i THz, which are left out of any sum that meets them. At q = (1/2, 1/2, 0) in the conventional cell's reciprocal axes, interpolation gives 0.59i THz, and a supercell that holds that wave vector gives 0.60i THz. So the structure may distort when cold, and values that hang on the lowest modes are unsure.
In S14 47% of the rms force at 600 K isn't harmonic, so its values at that temperature and above are rough.
No separate long-range electric term is added to the phonons, so the splitting of longitudinal from transverse optical modes is missing at Γ and rough near it.
The F–F shell has no clear end, as the next distance after 2.938 Å is 2.988 Å.
A shell ends at the widest gap in its distances that begins within 1.35 times the shortest. For loose contacts a small change of structure can move that end far, so their counts and means can't be compared between polymorphs. The F–F contacts stop at 2.938 Å, and the next is at 2.988 Å. The Po–F contacts stop at 4.040 Å, and the next is at 4.197 Å.
No neutron scattering length is tabulated for Po in pymatgen, so no G(r) is given for neutrons.

Potential
The potential here is PET-MAD (pet-mad-s v1.6.0), an open one that learned r²SCAN and covers these elements. It has no spin–orbit coupling, and no bar covers that. Po is given a mass of 208.98, and the heat and damage of radioactive decay are left out.

Wall time and hardware
The phonons and the pair distributions, in PET-MAD, for S14 (42 atoms in the cell): 214 s on 60 CPU cores, of which the potential used 20.
